# Searches of neighbouring compositions: V3Sn5ClO12

DFT here is VASP in r²SCAN+rVV10. “The potential” is a learned interatomic potential.

VSnO4, as DFT relaxed it:
P21/c; a 5.531, b 4.593, c 10.379, α 90.0, β 97.9, γ 90.0
V 4e 0.385 0.004 0.623
Sn 4e 0.129 0.507 0.375
O 4e 0.589 0.280 0.704
O 4e 0.360 0.188 0.456
O 4e 0.160 0.702 0.554
O 4e 0.110 0.176 0.696
V has 6 O at 1.83–2.06 Å; Sn has 6 O at 2.03–2.10 Å.

The relaxation of VSnO4 on the coarser k-mesh, printed by the script:
step   energy/eV  volume/Å³  force/(eV/Å)  pressure/GPa  cycles
   1  -307.73649    258.647        0.2448         2.402      24
   2  -307.77041    260.867        0.0605         0.373      14
   3  -307.75475    261.864        0.0734        -0.954      27
   4  -307.77288    261.174        0.0151        -0.169      17

VASP's OSZICAR for VSnO4, on the final 5×4×3 k-mesh:
       N       E                     dE             d eps       ncg     rms          rms(c)
DAV:   1     0.615549064134E+04    0.61555E+04   -0.63905E+04 20028   0.976E+03
DAV:   2     0.231094347228E+04   -0.38445E+04   -0.34231E+04 17516   0.242E+03
DAV:   3     0.401870093072E+03   -0.19091E+04   -0.17792E+04 19464   0.988E+02
DAV:   4    -0.215042411826E+03   -0.61691E+03   -0.57333E+03 21200   0.664E+02
DAV:   5    -0.374427900041E+03   -0.15939E+03   -0.15168E+03 21376   0.485E+02
DAV:   6    -0.421105106770E+03   -0.46677E+02   -0.45072E+02 22024   0.256E+02    0.666E+01
DAV:   7    -0.308903602311E+03    0.11220E+03   -0.15614E+02 20832   0.205E+02    0.400E+01
DAV:   8    -0.306363005969E+03    0.25406E+01   -0.94801E+01 22112   0.166E+02    0.296E+01
DAV:   9    -0.306437902285E+03   -0.74896E-01   -0.26269E+01 20064   0.875E+01    0.274E+01
DAV:  10    -0.309937143656E+03   -0.34992E+01   -0.13145E+01 22176   0.799E+01    0.210E+01
DAV:  11    -0.308509772902E+03    0.14274E+01   -0.40216E+00 20492   0.380E+01    0.882E+00
DAV:  12    -0.307812104743E+03    0.69767E+00   -0.15581E+00 19872   0.278E+01    0.381E+00
DAV:  13    -0.307855219583E+03   -0.43115E-01   -0.67506E-01 22172   0.773E+00    0.362E+00
DAV:  14    -0.307813340217E+03    0.41879E-01   -0.10956E-01 22176   0.516E+00    0.342E+00
DAV:  15    -0.307794652641E+03    0.18688E-01   -0.65310E-02 22152   0.285E+00    0.372E+00
DAV:  16    -0.307794057920E+03    0.59472E-03   -0.33929E-02 21688   0.210E+00    0.466E+00
DAV:  17    -0.307830912379E+03   -0.36854E-01   -0.80031E-01 20904   0.146E+01    0.618E+00
DAV:  18    -0.307843370005E+03   -0.12458E-01   -0.10399E-01 21328   0.529E+00    0.608E+00
DAV:  19    -0.307806638246E+03    0.36732E-01   -0.34396E-02 21120   0.284E+00    0.411E+00
DAV:  20    -0.307776843073E+03    0.29795E-01   -0.10867E-01 21304   0.344E+00    0.113E+00
DAV:  21    -0.307778316053E+03   -0.14730E-02   -0.37602E-02 21488   0.276E+00    0.671E-01
DAV:  22    -0.307778033545E+03    0.28251E-03   -0.59784E-03 20392   0.133E+00    0.512E-01
DAV:  23    -0.307777629010E+03    0.40454E-03   -0.13549E-03 21984   0.377E-01    0.416E-01
DAV:  24    -0.307777451187E+03    0.17782E-03   -0.60160E-04 21240   0.441E-01    0.176E-01
DAV:  25    -0.307777499556E+03   -0.48369E-04   -0.92955E-04 20384   0.425E-01    0.154E-01
DAV:  26    -0.307777446208E+03    0.53348E-04   -0.21459E-04 17880   0.267E-01    0.844E-02
DAV:  27    -0.307777440709E+03    0.54985E-05   -0.20850E-05 10064   0.896E-02
   1 F= -.30777744E+03 E0= -.30777744E+03  d E =-.819501E-27  mag=     3.9998

V2SnO5, as DFT relaxed it:
C2/c; a 12.891, b 4.858, c 5.568, α 90.0, β 102.3, γ 90.0
V 8f 0.446 0.252 0.434
Sn 4c 0.250 0.250 0.000
O 8f 0.304 0.412 0.343
O 8f 0.406 0.087 0.082
O 4e 0.000 0.062 0.250
V has 6 O at 1.96–2.09 Å; Sn has 6 O at 2.05–2.12 Å; V–V contacts of 2.71–2.83 Å.

The relaxation of V2SnO5 on the coarser k-mesh, printed by the script:
step   energy/eV  volume/Å³  force/(eV/Å)  pressure/GPa  cycles
   1  -207.67688    170.248        0.6843         1.066      26
   2  -207.82313    170.607         0.102        -0.238      14
   3  -207.82883    170.388        0.0339        -0.122      12
   4   -207.8293    170.326        0.0037          0.08      13

VASP's OSZICAR for V2SnO5, on the final 7×6×5 k-mesh:
       N       E                     dE             d eps       ncg     rms          rms(c)
DAV:   1     0.370620511171E+04    0.37062E+04   -0.57165E+04 63264   0.866E+03
DAV:   2     0.928583135408E+03   -0.27776E+04   -0.26078E+04 71646   0.214E+03
DAV:   3     0.235695461536E+02   -0.90501E+03   -0.84916E+03 72606   0.920E+02
DAV:   4    -0.224667151951E+03   -0.24824E+03   -0.23298E+03 74025   0.551E+02
DAV:   5    -0.279490060414E+03   -0.54823E+02   -0.52431E+02 75602   0.335E+02
DAV:   6    -0.293254130843E+03   -0.13764E+02   -0.13229E+02 77168   0.159E+02    0.501E+01
DAV:   7    -0.208537449907E+03    0.84717E+02   -0.96916E+01 73568   0.155E+02    0.282E+01
DAV:   8    -0.205116617160E+03    0.34208E+01   -0.43634E+01 77168   0.118E+02    0.219E+01
DAV:   9    -0.206599978866E+03   -0.14834E+01   -0.78762E+00 76384   0.468E+01    0.200E+01
DAV:  10    -0.206638312856E+03   -0.38334E-01   -0.64153E+00 76488   0.759E+01    0.803E+00
DAV:  11    -0.207645933277E+03   -0.10076E+01   -0.17288E+00 77168   0.208E+01    0.533E+00
DAV:  12    -0.207806341986E+03   -0.16041E+00   -0.27156E-01 77160   0.906E+00    0.338E+00
DAV:  13    -0.207827138980E+03   -0.20797E-01   -0.20641E-01 75176   0.109E+01    0.124E+00
DAV:  14    -0.207835108080E+03   -0.79691E-02   -0.62523E-02 76936   0.386E+00    0.610E-01
DAV:  15    -0.207836613629E+03   -0.15055E-02   -0.91852E-03 76728   0.146E+00    0.260E-01
DAV:  16    -0.207836910132E+03   -0.29650E-03   -0.22139E-03 76336   0.969E-01    0.163E-01
DAV:  17    -0.207837240929E+03   -0.33080E-03   -0.73046E-04 71552   0.420E-01    0.837E-02
DAV:  18    -0.207837342360E+03   -0.10143E-03   -0.19703E-04 72320   0.197E-01    0.600E-02
DAV:  19    -0.207837356157E+03   -0.13797E-04   -0.63065E-05 49974   0.119E-01    0.266E-02
DAV:  20    -0.207837355700E+03    0.45717E-06   -0.14003E-05 37634   0.651E-02
   1 F= -.20783736E+03 E0= -.20783047E+03  d E =-.137698E-01  mag=     8.0012

V2Sn2O7, as DFT relaxed it:
P-1; a 5.699, b 7.075, c 7.194, α 64.7, β 72.0, γ 78.5
V 2i 0.188 0.094 0.260
V 2i 0.188 0.089 0.763
Sn 2i 0.720 0.359 0.917
Sn 2i 0.273 0.635 0.587
O 2i 0.027 0.166 0.020
O 2i 0.531 0.100 0.140
O 2i 0.166 0.779 0.301
O 2i 0.803 0.054 0.429
O 2i 0.394 0.520 0.853
O 2i 0.638 0.664 0.413
O 2i 0.911 0.616 0.737
V has 6 O at 1.88–2.16 Å; Sn has 6 O at 2.01–2.12 Å; V–V contacts of 2.79 Å.

The relaxation of V2Sn2O7 on the coarser k-mesh, printed by the script:
step   energy/eV  volume/Å³  force/(eV/Å)  pressure/GPa  cycles
   1  -290.53487    246.387        0.3628         2.238      26
   2  -290.57196    248.467         0.049         0.087      14
   3  -290.57238    248.653        0.0121         0.089      14

VASP's OSZICAR for V2Sn2O7, on the final 4×4×4 k-mesh:
       N       E                     dE             d eps       ncg     rms          rms(c)
DAV:   1     0.575928315971E+04    0.57593E+04   -0.60354E+04 31995   0.100E+04
DAV:   2     0.215292213384E+04   -0.36064E+04   -0.32312E+04 28115   0.247E+03
DAV:   3     0.381405079853E+03   -0.17715E+04   -0.16590E+04 31418   0.101E+03
DAV:   4    -0.189568587517E+03   -0.57097E+03   -0.53364E+03 33668   0.689E+02
DAV:   5    -0.336904696216E+03   -0.14734E+03   -0.14035E+03 33790   0.497E+02
DAV:   6    -0.383558616378E+03   -0.46654E+02   -0.44803E+02 35326   0.262E+02    0.620E+01
DAV:   7    -0.286054489311E+03    0.97504E+02   -0.15247E+02 33680   0.207E+02    0.370E+01
DAV:   8    -0.286292299704E+03   -0.23781E+00   -0.70280E+01 35424   0.138E+02    0.284E+01
DAV:   9    -0.289068944040E+03   -0.27766E+01   -0.22960E+01 35280   0.849E+01    0.208E+01
DAV:  10    -0.289702817911E+03   -0.63387E+00   -0.12348E+01 35424   0.727E+01    0.103E+01
DAV:  11    -0.290542482262E+03   -0.83966E+00   -0.50106E+00 35408   0.334E+01    0.941E+00
DAV:  12    -0.290643240464E+03   -0.10076E+00   -0.95786E-01 35400   0.154E+01    0.525E+00
DAV:  13    -0.290573097898E+03    0.70143E-01   -0.39997E-01 35152   0.160E+01    0.357E+00
DAV:  14    -0.290580483383E+03   -0.73855E-02   -0.20626E-01 35424   0.638E+00    0.171E+00
DAV:  15    -0.290581665315E+03   -0.11819E-02   -0.51670E-02 34408   0.440E+00    0.155E+00
DAV:  16    -0.290581729836E+03   -0.64521E-04   -0.12280E-02 35424   0.189E+00    0.743E-01
DAV:  17    -0.290582637287E+03   -0.90745E-03   -0.46151E-03 35016   0.134E+00    0.267E-01
DAV:  18    -0.290582816627E+03   -0.17934E-03   -0.20429E-03 34408   0.649E-01    0.121E-01
DAV:  19    -0.290582910720E+03   -0.94093E-04   -0.70342E-04 31704   0.367E-01    0.544E-02
DAV:  20    -0.290582944668E+03   -0.33948E-04   -0.24732E-04 27536   0.184E-01    0.340E-02
DAV:  21    -0.290582968495E+03   -0.23827E-04   -0.10184E-04 21464   0.158E-01    0.439E-02
DAV:  22    -0.290582975583E+03   -0.70873E-05   -0.37974E-05 16632   0.840E-02    0.215E-02
DAV:  23    -0.290582980500E+03   -0.49174E-05   -0.20493E-05 16312   0.878E-02
   1 F= -.29058298E+03 E0= -.29058298E+03  d E =-.131361E-18  mag=     7.9999

V2Sn3O8, as DFT relaxed it:
P1; a 6.212, b 7.504, c 7.505, α 84.4, β 78.4, γ 78.1
V 0.817 0.181 0.037
V 0.419 0.488 0.323
V 0.578 0.510 0.682
V 0.675 0.814 0.979
Sn 0.741 0.098 0.622
Sn 0.916 0.508 0.308
Sn 0.074 0.495 0.690
Sn 0.175 0.822 0.975
Sn 0.341 0.897 0.379
Sn 0.324 0.190 0.013
O 0.916 0.701 0.104
O 0.060 0.304 0.896
O 0.907 0.974 0.857
O 0.087 0.037 0.148
O 0.722 0.360 0.214
O 0.270 0.635 0.790
O 0.399 0.367 0.564
O 0.596 0.642 0.439
O 0.411 0.713 0.145
O 0.593 0.287 0.860
O 0.429 0.962 0.851
O 0.570 0.029 0.148
O 0.236 0.370 0.209
O 0.756 0.637 0.791
O 0.885 0.357 0.561
O 0.106 0.636 0.438
V has 6 O at 1.91–2.10 Å; Sn has 5 or 6 O at 1.99–2.69 Å.

The relaxation of V2Sn3O8 on the coarser k-mesh, printed by the script:
step   energy/eV  volume/Å³  force/(eV/Å)  pressure/GPa  cycles
   1  -356.05707    331.968        0.3492         1.807      26
   2  -356.09837    334.572        0.0601        -0.006      17
   3  -356.09914    334.505        0.0298         0.185      13
   4  -356.09972    334.797        0.0235        -0.024      15

VASP's OSZICAR for V2Sn3O8, on the final 4×3×3 k-mesh:
       N       E                     dE             d eps       ncg     rms          rms(c)
DAV:   1     0.792753644246E+04    0.79275E+04   -0.52856E+04 18251   0.106E+04
DAV:   2     0.341633535974E+04   -0.45112E+04   -0.39546E+04 15254   0.256E+03
DAV:   3     0.798901219633E+03   -0.26174E+04   -0.24735E+04 17684   0.998E+02
DAV:   4    -0.945446019489E+02   -0.89345E+03   -0.83437E+03 21566   0.768E+02
DAV:   5    -0.356707068639E+03   -0.26216E+03   -0.24526E+03 21342   0.570E+02
DAV:   6    -0.440071950832E+03   -0.83365E+02   -0.78882E+02 22196   0.329E+02    0.623E+01
DAV:   7    -0.348831814704E+03    0.91240E+02   -0.31689E+02 22104   0.230E+02    0.381E+01
DAV:   8    -0.351452978885E+03   -0.26212E+01   -0.90828E+01 22344   0.143E+02    0.298E+01
DAV:   9    -0.354576611825E+03   -0.31236E+01   -0.36125E+01 22136   0.998E+01    0.266E+01
DAV:  10    -0.354650052158E+03   -0.73440E-01   -0.16148E+01 22168   0.658E+01    0.179E+01
DAV:  11    -0.355530023980E+03   -0.87997E+00   -0.66099E+00 22136   0.369E+01    0.145E+01
DAV:  12    -0.356075217855E+03   -0.54519E+00   -0.28793E+00 21992   0.242E+01    0.632E+00
DAV:  13    -0.356110318359E+03   -0.35101E-01   -0.10063E+00 22280   0.188E+01    0.443E+00
DAV:  14    -0.356106853971E+03    0.34644E-02   -0.28675E-01 22328   0.701E+00    0.275E+00
DAV:  15    -0.356095004389E+03    0.11850E-01   -0.92027E-02 21696   0.566E+00    0.144E+00
DAV:  16    -0.356096335523E+03   -0.13311E-02   -0.80692E-02 21816   0.345E+00    0.844E-01
DAV:  17    -0.356100479019E+03   -0.41435E-02   -0.19641E-02 21784   0.216E+00    0.351E-01
DAV:  18    -0.356101389337E+03   -0.91032E-03   -0.59205E-03 22176   0.123E+00    0.316E-01
DAV:  19    -0.356101999777E+03   -0.61044E-03   -0.27584E-03 22344   0.847E-01    0.177E-01
DAV:  20    -0.356102387696E+03   -0.38792E-03   -0.13053E-03 21904   0.554E-01    0.165E-01
DAV:  21    -0.356102647266E+03   -0.25957E-03   -0.87792E-04 20872   0.332E-01    0.972E-02
DAV:  22    -0.356102813041E+03   -0.16578E-03   -0.49576E-04 16984   0.289E-01    0.790E-02
DAV:  23    -0.356102920799E+03   -0.10776E-03   -0.34816E-04 15792   0.193E-01    0.497E-02
DAV:  24    -0.356102968199E+03   -0.47401E-04   -0.27393E-04 15872   0.148E-01    0.377E-02
DAV:  25    -0.356102985745E+03   -0.17545E-04   -0.10540E-04 12784   0.113E-01    0.226E-02
DAV:  26    -0.356102997228E+03   -0.11483E-04   -0.62706E-05 11328   0.978E-02    0.138E-02
DAV:  27    -0.356103000619E+03   -0.33908E-05   -0.45168E-05 12320   0.755E-02
   1 F= -.35610300E+03 E0= -.35610300E+03  d E =-.471588E-27  mag=     8.0000

VO2, as DFT relaxed it:
P21/c; a 5.331, b 4.529, c 5.335, α 90.0, β 115.8, γ 90.0
V 4e 0.253 0.007 0.268
O 4e 0.100 0.196 0.902
O 4e 0.397 0.703 0.104
V has 6 O at 1.87–1.96 Å; V–V contacts of 2.72 Å.

The relaxation of VO2 on the coarser k-mesh, printed by the script:
step   energy/eV  volume/Å³  force/(eV/Å)  pressure/GPa  cycles
   1  -141.50006    116.765        0.5261        -1.841      26
   2  -141.63657    116.059        0.2866         0.001      13
   3  -141.64483    115.995        0.1374         0.075      13
   4   -141.6502    115.959        0.0433         0.091      12
   5  -141.65089    115.932        0.0235         0.098      13
   6  -141.65144    115.942        0.0162         0.003      12

VASP's OSZICAR for VO2, on the final 7×7×7 k-mesh:
       N       E                     dE             d eps       ncg     rms          rms(c)
DAV:   1     0.283085080961E+04    0.28309E+04   -0.48996E+04 30728   0.228E+03
DAV:   2     0.363648829898E+03   -0.24672E+04   -0.23860E+04 37032   0.127E+03
DAV:   3    -0.126941836101E+03   -0.49059E+03   -0.45507E+03 50920   0.649E+02
DAV:   4    -0.215142193180E+03   -0.88200E+02   -0.82444E+02 50728   0.289E+02
DAV:   5    -0.226691019093E+03   -0.11549E+02   -0.11217E+02 51664   0.102E+02
DAV:   6    -0.228245515221E+03   -0.15545E+01   -0.15029E+01 51144   0.345E+01    0.431E+01
DAV:   7    -0.148715190592E+03    0.79530E+02   -0.43078E+01 47200   0.107E+02    0.244E+01
DAV:   8    -0.147007309734E+03    0.17079E+01   -0.86947E+01 50328   0.125E+02    0.311E+01
DAV:   9    -0.141995598103E+03    0.50117E+01   -0.21730E+01 50353   0.932E+01    0.184E+01
DAV:  10    -0.142507010146E+03   -0.51141E+00   -0.76726E+00 49808   0.403E+01    0.200E+01
DAV:  11    -0.145489612601E+03   -0.29826E+01   -0.10064E+01 49544   0.292E+01    0.152E+01
DAV:  12    -0.142671849717E+03    0.28178E+01   -0.80116E+00 47976   0.567E+01    0.117E+01
DAV:  13    -0.142232789389E+03    0.43906E+00   -0.37927E+00 49016   0.175E+01    0.595E+00
DAV:  14    -0.141912094836E+03    0.32069E+00   -0.54291E-01 49824   0.131E+01    0.398E+00
DAV:  15    -0.141805421235E+03    0.10667E+00   -0.55271E-02 52608   0.454E+00    0.298E+00
DAV:  16    -0.141725177289E+03    0.80244E-01   -0.37586E-02 50958   0.383E+00    0.195E+00
DAV:  17    -0.141678835291E+03    0.46342E-01   -0.37341E-02 49736   0.407E+00    0.994E-01
DAV:  18    -0.141668413275E+03    0.10422E-01   -0.17793E-02 51080   0.241E+00    0.451E-01
DAV:  19    -0.141667338326E+03    0.10749E-02   -0.39424E-03 51850   0.115E+00    0.224E-01
DAV:  20    -0.141667540099E+03   -0.20177E-03   -0.68270E-04 51496   0.439E-01    0.195E-01
DAV:  21    -0.141667340337E+03    0.19976E-03   -0.52711E-04 48474   0.445E-01    0.418E-02
DAV:  22    -0.141667343586E+03   -0.32488E-05   -0.11230E-04 46536   0.155E-01    0.274E-02
DAV:  23    -0.141667341693E+03    0.18921E-05   -0.17920E-05 29888   0.512E-02
   1 F= -.14166734E+03 E0= -.14165505E+03  d E =-.245763E-01  mag=     4.0002

SnO2, as DFT relaxed it:
P42/mnm; a 4.747, b 4.747, c 3.201, α 90.0, β 90.0, γ 90.0
Sn 2a 0.500 0.500 0.500
O 4f 0.194 0.806 0.500
Sn has 6 O at 2.05–2.06 Å.

The relaxation of SnO2 on the coarser k-mesh, printed by the script:
step  energy/eV  volume/Å³  force/(eV/Å)  pressure/GPa  cycles
   1  -83.33598     72.544         0.046        -0.988       8
   2  -83.33777      72.13        0.0026         0.104       9

VASP's OSZICAR for SnO2, on the final 7×5×5 k-mesh:
       N       E                     dE             d eps       ncg     rms          rms(c)
DAV:   1    -0.833416134215E+02   -0.83342E+02   -0.18759E+00  4016   0.265E+01    0.229E+00
DAV:   2    -0.833385747828E+02    0.30386E-02   -0.94879E-02  3664   0.938E+00    0.171E+00
DAV:   3    -0.833402067558E+02   -0.16320E-02   -0.10046E-02  3616   0.102E+00    0.632E-01
DAV:   4    -0.833404469205E+02   -0.24016E-03   -0.78752E-04  3856   0.850E-01    0.641E-02
DAV:   5    -0.833404718825E+02   -0.24962E-04   -0.13516E-04  3952   0.106E-01    0.181E-02
DAV:   6    -0.833404690400E+02    0.28426E-05   -0.40049E-06  3312   0.112E-01    0.559E-03
DAV:   7    -0.833404681984E+02    0.84160E-06   -0.52553E-07  2208   0.148E-02
   1 F= -.83340468E+02 E0= -.83340468E+02  d E =-.139547E-38

The lowest states of the two searches for V2Sn6ClO12, in the potential:
group  atoms  Å³/atom  meV/atom
P-1       21    13.50       0.0
P1        42    13.91       7.8
P1        42    13.44      13.1
P1        42    13.53      13.8
P1        42    13.52      14.0
P1        42    13.53      14.3
Cm        21    13.77      53.1
P1        42    13.74      53.6
P1        42    14.40      55.4
P1        21    13.88      55.7
P1        42    14.44      55.9
Cm        42    13.77      58.1

The lowest of them:
P-1; a 3.137, b 8.282, c 11.219, α 91.5, β 97.9, γ 100.4
V 2i 0.631 0.501 0.724
Sn 2i 0.031 0.865 0.192
Sn 2i 0.217 0.844 0.577
Sn 2i 0.330 0.748 0.900
Cl 1h 0.500 0.500 0.500
O 2i 0.749 0.585 0.893
O 2i 0.895 0.906 0.879
O 2i 0.376 0.050 0.702
O 2i 0.793 0.326 0.286
O 2i 0.041 0.354 0.732
O 2i 0.443 0.795 0.081
V has 6 Cl/O at 1.92–2.49 Å; Sn has 2 or 6 O at 2.02–2.13 Å.

The lowest states of the two searches for V4Sn4ClO12, in the potential:
group  atoms  Å³/atom  meV/atom
P1        42    13.33       0.0
P1        42    13.33       0.1
P1        42    13.30       0.2
P1        42    13.31       0.5
P1        42    13.34       1.3
P1        42    13.34       2.5
P1        21    13.41       9.3
P1        42    13.31      17.9
P1        21    13.40      19.1
P1        42    13.27      19.2
P1        42    13.40      19.6
P1        42    13.30      20.1

The lowest of them:
P1; a 7.646, b 8.194, c 10.169, α 94.9, β 112.0, γ 104.5
V 0.578 0.398 0.897
V 0.492 0.626 0.105
V 0.220 0.373 0.194
V 0.804 0.614 0.752
V 0.071 0.392 0.888
V 0.990 0.624 0.103
V 0.720 0.364 0.198
V 0.319 0.612 0.754
Sn 0.584 0.001 0.711
Sn 0.373 0.003 0.279
Sn 0.347 0.257 0.534
Sn 0.651 0.623 0.430
Sn 0.084 0.007 0.704
Sn 0.877 0.008 0.279
Sn 0.889 0.347 0.548
Sn 0.161 0.631 0.429
Cl 0.973 0.844 0.963
Cl 0.460 0.842 0.962
O 0.477 0.063 0.506
O 0.558 0.571 0.767
O 0.507 0.436 0.229
O 0.448 0.212 0.735
O 0.647 0.785 0.291
O 0.218 0.571 0.087
O 0.847 0.455 0.903
O 0.102 0.238 0.034
O 0.369 0.567 0.388
O 0.647 0.424 0.558
O 0.247 0.207 0.319
O 0.796 0.781 0.623
O 0.073 0.069 0.503
O 0.036 0.549 0.735
O 0.002 0.437 0.230
O 0.941 0.212 0.708
O 0.120 0.787 0.285
O 0.720 0.564 0.094
O 0.344 0.455 0.905
O 0.606 0.228 0.043
O 0.884 0.549 0.423
O 0.184 0.426 0.558
O 0.754 0.208 0.346
O 0.304 0.778 0.627
V has 5 or 6 Cl/O at 1.64–2.41 Å (uncounted ones from 2.33); Sn has 3 or 6 O at 1.96–2.30 Å; V–V contacts of 2.90 Å.

The lowest states of the two searches for V3Sn4ClO12, in the potential:
group  atoms  Å³/atom  meV/atom
P1        40    11.86       0.0
P1        40    11.87       3.4
P1        40    11.88       7.3
P1        40    11.86       9.4
P1        40    12.00      14.0
P1        40    11.83      14.4
P1        20    13.04      48.3
P1        20    13.02      53.1
P1        40    13.08      54.7
P1        20    13.11      55.0
P1        40    13.08      58.5
P1        40    11.68      58.8

The lowest of them:
P1; a 4.835, b 7.948, c 12.638, α 78.1, β 86.8, γ 89.0
V 0.494 0.067 0.138
V 0.540 0.279 0.446
V 0.966 0.527 0.451
V 0.004 0.125 0.647
V 0.531 0.956 0.798
V 0.586 0.774 0.614
Sn 0.989 0.320 0.257
Sn 0.473 0.673 0.234
Sn 0.515 0.464 0.043
Sn 0.956 0.920 0.349
Sn 0.011 0.818 0.018
Sn 0.567 0.361 0.719
Sn 0.033 0.624 0.824
Sn 0.034 0.211 0.928
Cl 0.301 0.550 0.575
Cl 0.283 0.004 0.510
O 0.209 0.098 0.258
O 0.766 0.144 0.376
O 0.267 0.857 0.130
O 0.683 0.885 0.246
O 0.713 0.485 0.336
O 0.191 0.361 0.398
O 0.735 0.641 0.105
O 0.261 0.492 0.179
O 0.718 0.281 0.152
O 0.294 0.249 0.040
O 0.791 0.752 0.481
O 0.187 0.706 0.351
O 0.787 0.036 0.027
O 0.815 0.174 0.791
O 0.251 0.999 0.906
O 0.781 0.939 0.668
O 0.311 0.786 0.735
O 0.254 0.401 0.819
O 0.788 0.426 0.922
O 0.780 0.579 0.705
O 0.357 0.157 0.694
O 0.784 0.323 0.565
O 0.243 0.632 0.961
O 0.790 0.796 0.882
V has 5 or 6 Cl/O at 1.81–2.52 Å; Sn has 5 or 6 Cl/O at 1.97–2.51 Å; V–V contacts of 2.88 Å.

The lowest states of the two searches for V3Sn5ClO13, in the potential:
group  atoms  Å³/atom  meV/atom
P1        22    14.05       0.0
P1        22    14.15       2.1
P1        44    12.20       3.3
P1        22    13.72       3.9
P1        22    14.17       4.1
P1        44    14.11       5.4
P1        44    14.15       6.4
P1        44    12.63      11.2
P1        44    12.32      11.5
P1        44    12.14      12.5
P1        44    12.24      13.8
P1        44    12.37      14.0

The lowest of them:
P1; a 4.920, b 5.427, c 11.670, α 82.7, β 89.1, γ 89.7
V 0.262 0.665 0.961
V 0.790 0.169 0.963
V 0.291 0.280 0.795
Sn 0.237 0.852 0.403
Sn 0.754 0.360 0.407
Sn 0.262 0.267 0.180
Sn 0.767 0.781 0.802
Sn 0.753 0.765 0.173
Cl 0.671 0.792 0.609
O 0.075 0.942 0.233
O 0.414 0.200 0.341
O 0.575 0.094 0.103
O 0.927 0.830 0.007
O 0.570 0.463 0.887
O 0.433 0.590 0.108
O 0.122 0.610 0.810
O 0.379 0.280 0.664
O 0.064 0.325 0.013
O 0.471 0.970 0.884
O 0.938 0.121 0.813
O 0.932 0.441 0.237
O 0.585 0.704 0.336
V has 5 or 6 O at 1.59–2.11 Å (uncounted ones from 2.19); Sn has 3 to 6 Cl/O at 1.97–2.30 Å.

The lowest states of the two searches for V3Sn5O13, in the potential:
group  atoms  Å³/atom  meV/atom
P1        42    12.75       0.0
P1        42    12.76       1.0
P1        42    12.71       2.0
P1        42    12.71       2.0
P1        42    12.75       2.8
P1        42    12.75       3.0
P1        42    12.56       3.1
P1        42    12.76       3.3
P1        42    12.76       3.4
P1        42    12.80       3.4
P1        42    12.67       4.1
P1        42    12.68       4.4

The lowest of them:
P1; a 6.143, b 7.541, c 12.075, α 80.9, β 78.2, γ 80.7
V 0.436 0.090 0.909
V 0.725 0.756 0.122
V 0.768 0.743 0.886
V 0.217 0.749 0.116
V 0.281 0.741 0.884
V 0.785 0.048 0.325
Sn 0.004 0.403 0.437
Sn 0.172 0.450 0.706
Sn 0.041 0.374 0.104
Sn 0.424 0.083 0.569
Sn 0.298 0.019 0.307
Sn 0.937 0.096 0.903
Sn 0.499 0.615 0.452
Sn 0.675 0.438 0.704
Sn 0.541 0.373 0.106
Sn 0.914 0.850 0.571
O 0.040 0.158 0.229
O 0.019 0.871 0.817
O 0.986 0.333 0.619
O 0.545 0.895 0.396
O 0.688 0.944 0.993
O 0.346 0.270 0.022
O 0.014 0.641 0.012
O 0.864 0.557 0.784
O 0.734 0.499 0.181
O 0.195 0.660 0.575
O 0.239 0.181 0.434
O 0.196 0.218 0.818
O 0.886 0.832 0.196
O 0.561 0.154 0.225
O 0.519 0.880 0.821
O 0.473 0.343 0.615
O 0.027 0.887 0.388
O 0.187 0.946 0.990
O 0.847 0.281 0.016
O 0.519 0.636 0.008
O 0.371 0.550 0.789
O 0.233 0.494 0.184
O 0.697 0.647 0.571
O 0.724 0.183 0.429
O 0.683 0.214 0.822
O 0.410 0.827 0.195
V has 5 or 6 O at 1.67–2.26 Å (uncounted ones from 2.31); Sn has 2 to 6 O at 1.98–2.37 Å; V–V contacts of 2.75–2.82 Å.

The lowest states of the two searches for V3Sn5Cl2O11, in the potential:
group  atoms  Å³/atom  meV/atom
P1        42    14.88       0.0
P1        42    14.81       0.6
P1        42    14.54       4.4
P1        42    14.43       5.0
P1        42    15.19       5.0
P1        42    15.11       9.5
P1        42    14.21      21.3
P1        42    14.11      21.6
P1        42    14.08      22.3
P1        42    14.84      22.7
P1        42    14.13      23.8
P1        42    16.04      24.8

The lowest of them:
P1; a 3.877, b 8.203, c 20.368, α 97.2, β 90.1, γ 103.3
V 0.227 0.450 0.797
V 0.834 0.686 0.896
V 0.176 0.386 0.257
V 0.792 0.630 0.331
V 0.812 0.627 0.190
V 0.815 0.651 0.045
Sn 0.733 0.077 0.806
Sn 0.400 0.017 0.983
Sn 0.200 0.414 0.948
Sn 0.230 0.473 0.625
Sn 0.861 0.718 0.747
Sn 0.938 0.920 0.613
Sn 0.603 0.013 0.168
Sn 0.307 0.005 0.323
Sn 0.191 0.413 0.411
Sn 0.175 0.355 0.102
Cl 0.556 0.149 0.625
Cl 0.134 0.219 0.487
Cl 0.299 0.639 0.510
Cl 0.891 0.864 0.414
O 0.920 0.821 0.989
O 0.140 0.275 0.861
O 0.127 0.302 0.735
O 0.758 0.518 0.807
O 0.807 0.617 0.649
O 0.302 0.619 0.894
O 0.324 0.647 0.746
O 0.736 0.486 0.956
O 0.903 0.859 0.839
O 0.937 0.945 0.716
O 0.524 0.075 0.080
O 0.110 0.236 0.324
O 0.081 0.211 0.175
O 0.128 0.234 0.009
O 0.707 0.443 0.251
O 0.719 0.448 0.107
O 0.268 0.576 0.336
O 0.269 0.557 0.187
O 0.278 0.575 0.042
O 0.714 0.459 0.399
O 0.900 0.788 0.269
O 0.855 0.788 0.136
V has 5 or 6 Cl/O at 1.62–2.35 Å (uncounted ones from 2.24); Sn has 3 to 6 Cl/O at 1.97–2.83 Å (uncounted ones from 2.62); V–V contacts of 2.88 Å.

The lowest states of the two searches for VSn2ClO4, in the potential:
group  atoms  Å³/atom  meV/atom
P-1       48    16.91       0.0
P-1       16    16.39       2.5
P-1       16    16.34       2.7
Cc        16    16.26       3.2
P1        16    16.44       5.8
P1        16    16.28       6.6
P1        32    16.31       7.0
P1        16    16.30       7.0
P1        16    16.46       7.1
P1        16    16.43       7.1
P1        16    16.56       7.7
P-1       16    16.47       8.7

The lowest of them:
P-1; a 7.661, b 9.708, c 11.461, α 84.6, β 76.0, γ 79.3
V 2i 0.107 0.995 0.608
V 2i 0.898 0.501 0.388
V 1f 0.500 0.000 0.500
V 1h 0.500 0.500 0.500
Sn 2i 0.847 0.080 0.883
Sn 2i 0.346 0.224 0.743
Sn 2i 0.215 0.252 0.435
Sn 2i 0.233 0.383 0.117
Sn 2i 0.784 0.246 0.571
Sn 2i 0.648 0.279 0.261
Cl 2i 0.980 0.317 0.041
Cl 2i 0.361 0.099 0.133
Cl 2i 0.390 0.700 0.100
O 2i 0.024 0.125 0.461
O 2i 0.892 0.123 0.697
O 2i 0.698 0.084 0.520
O 2i 0.854 0.098 0.267
O 2i 0.272 0.136 0.593
O 2i 0.466 0.150 0.369
O 2i 0.116 0.369 0.303
O 2i 0.973 0.375 0.543
O 2i 0.534 0.351 0.636
O 2i 0.728 0.361 0.408
O 2i 0.138 0.406 0.737
O 2i 0.300 0.416 0.486
V has 6 O at 1.67–2.19 Å; Sn has 3 or 6 Cl/O at 2.00–2.75 Å.

The lowest states of the two searches for VSnO4, in the potential:
group  atoms  Å³/atom  meV/atom
P21/c     24    10.78       0.0
P21/c     24    10.78       0.0
P-1       24    10.84       0.2
P42/m     24    10.82       0.7
P21/c     24    10.78       0.8
P21/c     24    10.78       0.8
P2/m      24    10.82       1.4
P21       24    10.90       1.6
P21       24    10.90       1.6
Pmn21     12    10.82       2.0
Pbcn      24    10.65       3.3
Pna21     24    10.84       4.6

The lowest of them:
P21/c; a 5.515, b 4.578, c 10.344, α 90.0, β 97.9, γ 90.0
V 4e 0.386 0.506 0.122
Sn 4e 0.126 0.007 0.875
O 4e 0.591 0.779 0.204
O 4e 0.360 0.690 0.955
O 4e 0.159 0.201 0.054
O 4e 0.110 0.676 0.196
V has 6 O at 1.81–2.07 Å; Sn has 6 O at 2.02–2.10 Å.

The lowest states of the two searches for V2SnO5, in the potential:
group  atoms  Å³/atom  meV/atom
C2/c      16    10.64       0.0
C2/c      16    11.01       3.3
C2/c      16    11.01       3.3
P1        32    11.01      12.1
P1        32    11.01      12.3
P1        32    11.01      12.5
P1        32    11.01      12.5
P1        32    11.01      12.7
P1        32    11.01      12.7
P1        32    11.01      13.5
P-1       32    11.00      14.0
P1        32    11.01      14.3

The lowest of them:
C2/c; a 12.668, b 4.940, c 5.555, α 90.0, β 101.7, γ 90.0
V 8f 0.442 0.255 0.434
Sn 4c 0.250 0.250 0.000
O 8f 0.301 0.414 0.342
O 8f 0.407 0.092 0.078
O 4e 0.000 0.051 0.250
V has 6 O at 1.93–2.10 Å; Sn has 6 O at 2.04–2.10 Å; V–V contacts of 2.75–2.85 Å.

The lowest states of the two searches for V2Sn2O7, in the potential:
group  atoms  Å³/atom  meV/atom
P-1       22    11.20       0.0
P-1       22    11.20       0.0
P1        22    11.19       9.2
P1        22    11.19       9.2
P1        22    11.19       9.4
P1        22    11.20       9.4
P1        22    11.21       9.7
P1        22    11.20       9.7
P1        22    11.21      11.7
P1        22    11.20      11.7
P1        22    11.22      12.1
P1        22    11.22      12.1

The lowest of them:
P-1; a 5.697, b 7.051, c 7.184, α 64.4, β 71.8, γ 78.1
V 2i 0.188 0.095 0.259
V 2i 0.187 0.090 0.762
Sn 2i 0.720 0.359 0.917
Sn 2i 0.273 0.634 0.588
O 2i 0.026 0.166 0.020
O 2i 0.531 0.101 0.137
O 2i 0.167 0.778 0.301
O 2i 0.804 0.055 0.430
O 2i 0.394 0.521 0.853
O 2i 0.637 0.663 0.414
O 2i 0.912 0.614 0.737
V has 6 O at 1.88–2.16 Å; Sn has 6 O at 2.00–2.10 Å; V–V contacts of 2.79 Å.

The lowest states of the two searches for V2Sn3O8, in the potential:
group  atoms  Å³/atom  meV/atom
P1        26    12.77       0.0
P-1       26    12.76       3.7
P1        26    12.79       3.8
P-1       26    12.71       4.9
P1        26    12.78       7.7
P1        26    12.75       8.4
P1        26    12.46       9.7
P1        26    12.47      10.3
P1        52    12.45      10.5
P1        26    12.47      10.6
P1        52    12.43      11.1
P1        26    12.46      12.0

The lowest of them:
P1; a 6.179, b 7.481, c 7.499, α 84.8, β 78.2, γ 78.5
V 0.182 0.965 0.820
V 0.582 0.677 0.510
V 0.423 0.317 0.491
V 0.326 0.021 0.185
Sn 0.258 0.379 0.901
Sn 0.085 0.692 0.492
Sn 0.926 0.310 0.506
Sn 0.825 0.024 0.179
Sn 0.652 0.621 0.102
Sn 0.677 0.988 0.811
O 0.085 0.893 0.298
O 0.939 0.107 0.698
O 0.092 0.143 0.027
O 0.913 0.853 0.963
O 0.276 0.787 0.638
O 0.732 0.208 0.366
O 0.602 0.435 0.633
O 0.404 0.561 0.356
O 0.592 0.854 0.285
O 0.408 0.141 0.715
O 0.572 0.148 0.039
O 0.431 0.852 0.969
O 0.766 0.793 0.629
O 0.242 0.209 0.365
O 0.116 0.440 0.643
O 0.896 0.560 0.366
V has 6 O at 1.91–2.09 Å; Sn has 5 or 6 O at 1.98–2.68 Å.
